# Local structure and the atoms' vibrations: TbPrHf2F14, polymorph F2

The nominal charges in TbPrHf2F14 are Tb +3, Pr +3, Hf +4 and F -1.

Local structure and the atoms' vibrations of polymorph F2: near contacts, from the learned potential's harmonic phonons
Polymorph F2 is an ensemble of orderings, and the values are those of ordering S18 (C2, 36 atoms) alone. It stands for 72% of the weight at 300 K, which is its own and that of any other orderings that weren't calculated and are assigned to it. It is periodic, so disorder among the sites isn't included.
| Pair | Contacts in the primitive cell | Mean length (Å) | Static variance (Å²) | Thermal σ² at 20 K (Å²) | At 300 K | Range of lengths (Å) | Range of σ² at 300 K |
| --- | --- | --- | --- | --- | --- | --- | --- |
| F–F | 112 | 2.748 | 0.0265 | 0.0066 | 0.0156 | 2.419 to 3.032 | 0.0063 to 0.0304 |
| Pr–F from 2.29 Å | 14 | 2.340 | 0.0012 | 0.0028 | 0.0052 | 2.292 to 2.397 | 0.0044 to 0.0064 |
| Pr–F from 2.73 Å | 2 | 2.725 | 0.0000 | 0.0055 | 0.0184 | 2.725 to 2.725 | 0.0184 to 0.0184 |
| Tb–F from 2.23 Å | 14 | 2.266 | 0.0010 | 0.0027 | 0.0049 | 2.226 to 2.317 | 0.0041 to 0.0063 |
| Tb–F from 2.57 Å | 2 | 2.569 | 0.0000 | 0.0053 | 0.0173 | 2.569 to 2.569 | 0.0173 to 0.0173 |
| Hf–F | 28 | 2.052 | 0.0014 | 0.0023 | 0.0032 | 2.025 to 2.145 | 0.0028 to 0.0048 |

The atoms' vibrations in ordering S18, where β is the reduced partition function ratio for a nominal isotope one unit heavier than the element's mean mass
| Element | Kinetic energy at 300 K (meV) | Mean force constant (N/m) | 1000 ln β per mass unit at 300 K | At 600 K |
| --- | --- | --- | --- | --- |
| F | 46.59 | 126 | 15.10 | 3.98 |
| Pr | 40.98 | 253 | 0.60 | 0.15 |
| Tb | 40.85 | 268 | 0.50 | 0.13 |
| Hf | 42.09 | 491 | 0.71 | 0.18 |

Limits and warnings
The motion is harmonic, so the peaks are symmetric. These values have no error bar of their own. In a shaken cell the potential's harmonic forces are 0.98 times r²SCAN+rVV10's, and σ² goes as the inverse square root of that ratio when cold and as its inverse when hot.
With the force constants interpolated between the supercell's own wave vectors, ordering S16 has imaginary modes down to 0.18i THz, which are left out of any sum that meets them. At q = (−1/30, 1/10, 1/10) in the conventional cell's reciprocal axes, interpolation gives 0.18i THz, and a supercell that holds that wave vector gives 0.31 THz. So that mode is an artefact of the interpolation.
For Tb in ordering S16 41% of the rms force isn't harmonic at 600 K, so that element's motion is rough from there.
No separate long-range electric term is added to the phonons, so the splitting of longitudinal from transverse optical modes is missing at Γ and rough near it.
The F–F shell has no clear end, as the next distance after 3.032 Å is 3.095 Å.
A shell ends at the widest gap in its distances that begins within 1.35 times the shortest. For loose contacts a small change of structure can move that end far, so their counts and means can't be compared between polymorphs. The F–F contacts stop at 3.032 Å, and the next is at 3.095 Å.

Wall time and hardware
The phonons, the pair distributions and the neutron spectra together, in the learned potential, for ordering S18 (36 atoms in the cell): 28 s on one H100 and 20 CPU cores, both shared with up to five other calculations.
The phonons, the pair distributions and the neutron spectra together, in the learned potential, for ordering S16 (36 atoms in the cell): 30 s on one H100 and 20 CPU cores, both shared with up to five other calculations.
